# Inelastic neutron scattering: KGdAl8O14, polymorph F2

The nominal charges in KGdAl8O14 are K +1, Gd +3, Al +3 and O -2.

Inelastic neutron scattering of polymorph F2: peaks of a powder's coherent one-phonon spectrum at 20 K, from the learned potential's phonons, averaged over Q from 2 to 10 1/Å
Polymorph F2 is an ensemble of orderings, and the values are those of ordering F2-1 (C2, 48 atoms) alone. It stands for 90% of the weight at 300 K, which is its own and that of any other orderings that weren't calculated and are assigned to it. It is periodic, so disorder among the sites isn't included.
A peak is a bin, 1.31 meV wide, that stands over three combined standard errors above the dip between it and any higher one. The search starts after the first bin that lies wholly above 0.1 THz, and at most the ten highest are listed.
| Energy (meV) | THz | S (fm² per meV and atom) | Standard error of S over ten batches of directions |
| --- | --- | --- | --- |
| 5.9 | 1.43 | 0.0298 | ±0.0012 |
| 15.1 | 3.64 | 0.0408 | ±0.0008 |
| 20.3 | 4.91 | 0.0339 | ±0.0012 |
| 26.9 | 6.49 | 0.0388 | ±0.0006 |
| 33.4 | 8.08 | 0.0429 | ±0.0007 |
| 43.9 | 10.61 | 0.0228 | ±0.0005 |
| 51.8 | 12.51 | 0.0280 | ±0.0004 |
| 55.7 | 13.46 | 0.0272 | ±0.0005 |
| 59.6 | 14.41 | 0.0268 | ±0.0004 |
| 68.8 | 16.63 | 0.0194 | ±0.0003 |

Limits and warnings
Ordering F2-2 gives no value. In the learned potential 0.50% of its harmonic modes are imaginary beyond 0.3i THz, down to 1.94i THz, in a supercell of 3456 atoms. Most of those modes are interpolated between the supercell's own wave vectors. At q = (1/2, −1/2, −1/2) in the conventional cell's reciprocal axes, interpolation gives 1.96i THz, and a supercell that holds that wave vector gives 1.95i THz. So the structure may distort when cold. Values that start from harmonic phonons are given only where that share is at most 0.3%. Thermal motion may still hold the structure, which only dynamics can show.
The bars cover the sampling alone. Incoherent scattering, absorption, scattering by several phonons and the modes' widths are left out, as is which Q and E an instrument can reach.
For Gd in ordering F2-1 53% of the rms force isn't harmonic at 600 K, so that element's motion is rough from there.
No separate long-range electric term is added to the phonons, so the splitting of longitudinal from transverse optical modes is missing at Γ and rough near it.
Neutrons are strongly absorbed by natural Gd, and that absorption is left out.
The potential has no spins, and magnetic scattering is left out.
The scattering length of Gd is complex and depends on energy, and one real number is used for it.

Wall time and hardware
The phonons, the pair distributions and the neutron spectra together, in the learned potential, for ordering F2-1 (48 atoms in the cell): 136 s on one H100 and 20 CPU cores, both shared with up to five other calculations.
